# Powder patterns and thermal motion: Fr5Hg, polymorph S7

DFT here is VASP in r²SCAN+rVV10.

Fr5Hg is treated as an alloy, with no charges.

Conventional cell of polymorph S7 in DFT, without thermal expansion
| Space group | a (Å) | b | c | α (°) | β | γ |
| --- | --- | --- | --- | --- | --- | --- |
| P1 | 5.240 | 20.612 | 45.256 | 88.7 | 87.5 | 82.7 |

Its highest X-ray peaks from 2θ = 3.1° to 70°, simulated for a wavelength of 1.5406 Å and lines 0.12° wide, each given by the reflection that adds the most at its top
| h k l | d (Å) | 2θ (°) | Peak's height (highest = 100) |
| --- | --- | --- | --- |
| 0 0 2 | 22.603 | 3.91 | 100 |
| 0 0 3 | 15.069 | 5.86 | 39 |
| 0 0 10 | 4.521 | 19.62 | 18 |
| 0 4 5 | 4.481 | 19.80 | 27 |
| 0 4 −5 | 4.418 | 20.08 | 45 |
| −1 1 5 | 4.239 | 20.94 | 21 |

Limits and warnings
Texture, absorption, anomalous scattering and diffuse scattering are left out.
The peaks' angles have no error bar, since PET-MAD's relaxed structure is too far from DFT's for their lines to be compared.
No thermal factors or expansion could be calculated for S7, since too many of its interpolated phonons in PET-MAD are imaginary.
Neutrons are strongly absorbed by natural Hg, and that absorption is left out.
No neutron scattering length is tabulated for Fr in pymatgen, so there is no neutron pattern.

Potential
The potential here is PET-MAD (pet-mad-s v1.6.0), an open one that learned r²SCAN and covers these elements. It has no spin–orbit coupling, and no bar covers that. Fr is given a mass of 223.02, and the heat and damage of radioactive decay are left out.
